# Thermal expansion and heat capacity: TiSi3PbSe9, polymorph S59

The nominal charges in TiSi3PbSe9 are Ti +4, Si +4, Pb +2 and Se -2.

Thermal expansion and heat capacity of polymorph S59, from harmonic phonons in the learned potential
| At 300 K | Value | Error bar | The bar covers |
| --- | --- | --- | --- |
| Volume expansion, first order (10⁻⁶/K) | 58.7 | ±1.3 | supercell, mesh and strain; the two theories |
| Volume expansion, quasi-harmonic over volume (10⁻⁶/K) | 59.5 | ±4.3 | the two theories; the fit's range |
| Grüneisen parameter, αBV/Cv | 0.56 | ±0.01 | supercell, mesh and strain; the two theories |
| Cp (J/(K mol of atoms)) | 22.83 | ±0.01 | supercell, mesh and strain; the expansion's bar |
| Vibrational entropy (J/(K mol of atoms)) | 36.50 | ±0.01 | supercell, mesh and strain |
| Static bulk modulus (GPa) | 12.9 | ±0.1 | supercell, mesh and strain |
| Bulk modulus, quasi-harmonic over volume (GPa) | 11.4 | ±0.5 | the fit's range |
| Cp (J/(g K)) | 0.304 | ±0.001 | supercell, mesh and strain; the expansion's bar |
| Debye temperature of the hot limit, from the mean square frequency (K) | 448 | not calculated | nothing |

Linear expansion of S59 at 300 K, to first order (10⁻⁶/K)
| Run | Along a | Along b | Along c | Least principal value | Middle | Greatest |
| --- | --- | --- | --- | --- | --- | --- |
| Main | 18.0 | 16.9 | 23.6 | 5.4 | 15.0 | 38.4 |
| Repeated with other settings | 17.4 | 18.3 | 24.4 | 4.8 | 16.8 | 38.2 |

Against temperature
| T (K) | Volume expansion, first order (10⁻⁶/K) | Volume expansion, quasi-harmonic over volume (10⁻⁶/K) | Cp, first order (J/(g K)) | Bulk modulus, quasi-harmonic over volume (GPa) |
| --- | --- | --- | --- | --- |
| 100 | 52.7 | 51.4 | 0.203 | 12.2 |
| 200 | 57.3 | 57.0 | 0.275 | 11.8 |
| 300 | 58.7 | 59.5 | 0.304 | 11.4 |
| 400 | 59.3 | 61.2 | 0.318 | 11.0 |
| 600 | 59.7 | 63.9 | 0.330 | 10.2 |

Sources of the error bar on the first-order volume expansion of S59, added in quadrature
| Source | Arithmetic | Change (10⁻⁶/K) |
| --- | --- | --- |
| supercell, mesh and strain | 59.77 − 58.72 | 1.05 |
| the two theories | 59.45 − 58.72 | 0.73 |

Limits and warnings
No bar covers anharmonicity beyond the quasi-harmonic level or the functional's error.
For Pb in S59 44% of the rms force isn't harmonic at 300 K, so that element's motion is rough from there.
No separate long-range electric term is added to the phonons, so the splitting of longitudinal from transverse optical modes is missing at Γ and rough near it.
Values above room temperature assume that the phase survives.

Wall time and hardware
The relaxation and the phonons at rest, under strain and at each volume, with their tests, in the learned potential, for S59 (28 atoms in the cell): 44 s on one H100 and 20 CPU cores, both shared with up to five other calculations.


The route over volume fits a parabola to the phonons' free energy and entropy. On the same volumes, other polynomials give:
| T (K) | Fit | Volume expansion (10⁻⁶/K) | Bulk modulus (GPa) |
| --- | --- | --- | --- |
| 600 | Parabola, as above | 63.9 | 10.2 |
| 600 | Cubic | 54.4 | 12.3 |
| 600 | Quartic | 50.4 | 12.7 |
So these quasi-harmonic values hang on the fit's order, which no bar covers. The higher orders also follow the noise more, so they
  don't replace the parabola's.